# Thermal expansion and heat capacity: MnSn4HN3, polymorph F3

The nominal charges in MnSn4HN3 are Mn +2, Sn +2, H -1 and N -3.

Thermal expansion and heat capacity of polymorph F3, from harmonic phonons in the learned potential
Polymorph F3 is an ensemble of orderings. The values are for ordering F3-4 (P1, 54 atoms) and ordering F3-12 (P1, 54 atoms), which stand for 73% and 27% of its weight at 300 K, each for itself and for any uncalculated orderings that are assigned to it. Its values are their averages with those weights, scaled to add up to one, at every temperature, and a spread is their weighted standard deviation. Each is a periodic ordering, so disorder within a crystal isn't included.
| At 300 K | Value | Error bar | The bar covers | Spread among orderings |
| --- | --- | --- | --- | --- |
| Volume expansion, first order (10⁻⁶/K) | 27.7 | ±6.8 | supercell, mesh and strain; the two theories | 3.9 |
| Volume expansion, quasi-harmonic over volume (10⁻⁶/K) | 21.4 | ±6.6 | the two theories; the fit's range | 0.2 |
| Grüneisen parameter, αBV/Cv | 0.71 | ±0.18 | supercell, mesh and strain; the two theories | 0.11 |
| Cp (J/(K mol of atoms)) | 19.42 | ±0.05 | supercell, mesh and strain; the expansion's bar | 0.04 |
| Vibrational entropy (J/(K mol of atoms)) | 27.51 | ±0.01 | supercell, mesh and strain | 0.01 |
| Static bulk modulus (GPa) | 46.3 | ±0.3 | supercell, mesh and strain | 0.5 |
| Bulk modulus, quasi-harmonic over volume (GPa) | 47.2 | ±2.3 | the fit's range | 2.4 |
| Cp (J/(g K)) | 0.305 | ±0.001 | supercell, mesh and strain; the expansion's bar | 0.001 |
| Debye temperature of the hot limit, from the mean square frequency (K) | 1390 | not calculated | nothing | 0 |

Linear expansion of ordering F3-4 at 300 K, to first order (10⁻⁶/K)
| Run | Along a | Along b | Along c | Least principal value | Middle | Greatest |
| --- | --- | --- | --- | --- | --- | --- |
| Main | 6.7 | 10.1 | 22.4 | −24.5 | 8.1 | 46.5 |
| Repeated with other settings | 6.5 | 8.7 | 21.6 | −23.0 | 7.1 | 43.9 |

Against temperature
| T (K) | Volume expansion, first order (10⁻⁶/K) | Volume expansion, quasi-harmonic over volume (10⁻⁶/K) | Cp, first order (J/(g K)) | Bulk modulus, quasi-harmonic over volume (GPa) |
| --- | --- | --- | --- | --- |
| 100 | 19.3 | 15.0 | 0.179 | 47.2 |
| 200 | 24.8 | 19.4 | 0.258 | 47.2 |
| 300 | 27.7 | 21.4 | 0.305 | 47.2 |
| 400 | 29.2 | 21.9 | 0.332 | 47.3 |
| 600 | 30.4 | 21.5 | 0.360 | 47.6 |

Sources of the error bar on the first-order volume expansion of ordering F3-4, added in quadrature
| Source | Arithmetic | Change (10⁻⁶/K) |
| --- | --- | --- |
| supercell, mesh and strain | 27.96 − 30.09 | −2.13 |
| the two theories | 21.23 − 30.09 | −8.86 |

Limits and warnings
Each error bar is the weighted mean of the orderings' own.
No bar covers anharmonicity beyond the quasi-harmonic level or the functional's error.
With the force constants interpolated between the supercell's own wave vectors, ordering F3-4 has imaginary modes down to 0.54i THz, which are left out of any sum that meets them. At q = (0, 1/2, 0) in the conventional cell's reciprocal axes, interpolation gives 0.54i THz, and a supercell that holds that wave vector gives 0.52i THz. So the structure may distort when cold, and values that hang on the lowest modes are unsure.
The potential has no spins, so magnetic order, its heat capacity and its coupling to the lattice are left out.
With the force constants interpolated between the supercell's own wave vectors, ordering F3-12 has imaginary modes down to 0.36i THz, which are left out of any sum that meets them. At q = (−1/21, −3/7, −8/21) in the conventional cell's reciprocal axes, interpolation gives 0.36i THz, and a supercell that holds that wave vector gives 0.34i THz. So the structure may distort when cold, and values that hang on the lowest modes are unsure.
In ordering F3-4 41% of the rms force at 100 K isn't harmonic, so its values at that temperature and above are rough.
In ordering F3-12 40% of the rms force at 100 K isn't harmonic, so its values at that temperature and above are rough.
No separate long-range electric term is added to the phonons, so the splitting of longitudinal from transverse optical modes is missing at Γ and rough near it.
Values above room temperature assume that the phase survives. The electrons' heat capacity is left out.

Wall time and hardware
The relaxation and the phonons at rest, under strain and at each volume, with their tests, in the learned potential, for ordering F3-4 (54 atoms in the cell): 158 s on one H100 and 20 CPU cores, both shared with up to five other calculations.
The relaxation and the phonons at rest, under strain and at each volume, with their tests, in the learned potential, for ordering F3-12 (54 atoms in the cell): 249 s on one H100 and 20 CPU cores, both shared with up to five other calculations.




Further known sources of error: the size of the finite steps or strains.